# The study of a defect in HSE06 for F1-1: Ca5Mg4H14S2

Its self-consistent runs, the preliminary ones and those for corrections included. Energies and band edges depend on the cutoff and k-points, and different programs and functionals share no zero. A gap that is reported also takes in k-points off these meshes
| Program | Functional | Cutoff (eV) | Cell | Å³/atom | k-points | Energy (eV) | Band edges on its mesh (eV) | Pressure (GPa) | Largest force (eV/Å) |
| --- | --- | --- | --- | --- | --- | --- | --- | --- | --- |
| Our DFT code | r2scan+rvv10 | 500 | Ca10Mg8H28S4 | 12.192 | 10 | −37721.19072 | 4.6773 7.8677 | 0.126 | 0.0233 |
| Our DFT code | r2scan+rvv10 | 500 | Ca10Mg8H28S4 | 12.221 | 10 | −37721.19204 | 4.6508 7.8475 | −0.002 | 0.0028 |
| Our DFT code | r2scan+rvv10 | 500 | Ca10Mg8H28S4 | 12.221 | 36 | −37721.19204 | 4.7364 7.8340 | −0.002 | 0.0028 |
| Our DFT code | r2scan (the frozen core as stored) | 500 | Ca10Mg8H28S4 | 12.221 | 10 | −37734.48923 | 4.6529 7.8896 | 0.481 | 0.0150 |
| Our DFT code | r2scan (the frozen core as stored) | 500 | Ca10Mg8H28S4 | 12.221 | 36 | −37734.48924 | 4.7385 7.8762 | 0.481 | 0.0150 |
| Our DFT code | r2scan (the frozen core as stored) | 500 | Ca10Mg8H28S4 | 12.221 | 36 | −37734.48924 | 4.7385 7.8762 |  |  |
| Our DFT code | hse06 (the frozen core as stored) | 500 | Ca10Mg8H28S4 | 12.221 | 6 | −37657.86165 | 4.2273 8.0874 |  |  |
| Our DFT code | r2scan (the frozen core as stored) | 500 | Ca10Mg8H28S4 | 12.221 | 19 | −37734.48915 | 4.6972 7.8611 | 0.481 | 0.0150 |
| VASP | r2scan | 330 | Ca10Mg8H28S4 | 12.221 | 19 | −268.75948 |  | −0.260 | 0.0533 |
| VASP | r2scan+rvv10 | 330 | Ca10Mg8H28S4 | 12.221 | 19 | −264.09021 |  | −0.738 | 0.0456 |
| Our DFT code | r2scan | 500 | Ca10Mg8H28S4 | 12.221 | 10 | −37734.50652 | 4.6548 7.8908 | 0.495 | 0.0148 |
| Our DFT code | r2scan | 500 | Ca10Mg8H28S4 | 12.221 | 36 | −37734.50653 | 4.7405 7.8775 | 0.495 | 0.0148 |
| Our DFT code | r2scan | 500 | Ca10Mg8H28S4 | 12.221 | 10 | −37734.50652 | 4.6548 7.8908 |  |  |

Its other runs
| Program | Run | Functional | Cutoff or basis | Atoms | k-mesh | Charge | Energy (eV) | Levels round the gap (eV) |
| --- | --- | --- | --- | --- | --- | --- | --- | --- |
| VASP | supercell | pbesol | 300 eV | 100 | one point |  | −353.78617 | 1.554 1.737 4.508 4.518 |
| VASP | supercell | pbesol | 300 eV | 100 | one point | +1 | −354.69287 | 1.534 1.739 4.519 4.533 |
| VASP | supercell | pbesol | 300 eV | 100 | one point | +1 | −354.76383 | 1.566 1.742 4.487 4.519 |
| VASP | supercell | pbesol | 300 eV | 100 | one point | +1 | −354.95054 | 1.507 1.722 4.465 4.502 |
| VASP | supercell | pbesol | 300 eV | 100 | one point | -1 | −346.22004 | 1.657 4.239 4.447 4.542 |
| VASP | supercell | pbesol | 300 eV | 100 | one point | -1 | −346.22022 | 1.659 4.240 4.447 4.545 |
| VASP | supercell | pbesol | 300 eV | 100 | one point | -1 | −346.21663 | 1.656 4.235 4.452 4.544 |
| VASP | supercell | pbesol | 300 eV | 100 | one point | -1 | −346.21873 | 1.658 4.240 4.449 4.544 |
| VASP | supercell | pbesol | 300 eV | 100 | one point | -1 | −346.21919 | 1.661 4.237 4.449 4.545 |
| VASP | supercell | pbesol | 300 eV | 100 | one point |  | −350.55333 | 1.686 4.319 4.458 4.539; 1.478 1.694 4.443 4.503 |
| VASP | supercell | pbesol | 300 eV | 100 | one point |  | −350.55313 | 1.684 4.318 4.455 4.540; 1.472 1.691 4.441 4.502 |
| VASP | supercell | r2scan+rvv10 | 330 eV | 100 | one point |  | −528.22746 | 1.194 1.353 4.747 4.779 |
| VASP | supercell | r2scan+rvv10 | 330 eV | 100 | one point | +1 | −529.75408 | 1.149 1.341 4.718 4.756 |
| VASP | supercell distorted for a carrier | pbesol | 300 eV | 100 | one point | +1 | −354.76402 | 1.460 1.753 4.190 4.457 |
| VASP | supercell distorted for a carrier | pbesol | 300 eV | 100 | one point | +1 | −354.73453 | 1.470 1.703 4.178 4.457 |
| VASP | supercell distorted for a carrier | pbesol | 300 eV | 100 | one point | +1 | −354.09330 | 1.465 1.788 3.587 4.388 |
| VASP | supercell distorted for a carrier | pbesol | 300 eV | 100 | one point | +1 | −354.73350 | 1.460 1.751 4.156 4.455 |
| VASP | supercell distorted for a carrier | r2scan+rvv10 | 330 eV | 100 | one point | +1 | −529.56186 | 1.093 1.380 4.387 4.710 |
| VASP | supercell distorted for a carrier | r2scan+rvv10 | 330 eV | 100 | one point | +1 | −528.78733 | 1.100 1.432 3.732 4.599 |
| VASP | supercell | pbesol | 300 eV | 100 | one point | +1 | −354.95106 | 1.506 1.720 4.468 4.506 |
| VASP | supercell | pbesol | 300 eV | 100 | one point | +1 | −354.95050 | 1.504 1.719 4.465 4.499 |
| VASP | supercell | hse06 | 330 eV | 100 | one point | +1 | −389.32342 | 0.750 0.953 4.954 4.993 |
| VASP | supercell | hse06 | 330 eV | 100 | one point |  | −388.43324 | 0.799 0.968 4.992 5.015 |
| VASP | supercell | hse06 | 330 eV | 100 | one point |  | −384.64463 | 0.962 4.361 4.940 4.984; 0.767 0.968 4.962 5.005 |
